# A search for the first reaction for F2-1: ZrTa2In3F23

Its self-consistent runs, the preliminary ones and those for corrections included. Energies and band edges depend on the cutoff and k-points, and different programs and functionals share no zero
| Program | Functional | Cutoff (eV) | Cell | Å³/atom | k-points | Energy (eV) | Pressure (GPa) | Largest force (eV/Å) |
| --- | --- | --- | --- | --- | --- | --- | --- | --- |
| VASP | r2scan+rvv10 (spin) | 500 | In2F6 | 14.579 | 10 | −83.92895 |  | 0.0015 |
| VASP | r2scan+rvv10 | 600 | In2F6 | 13.988 | 6 | −83.92768 | −0.012 | 0.0068 |
| VASP | r2scan+rvv10 | 600 | In2F6 | 13.988 | 28 | −83.92786 | −0.014 | 0.0053 |
| VASP | r2scan+rvv10 (spin) | 500 | Ta4F20 | 15.264 | 8 | −342.43055 |  | 0.1129 |
| VASP | r2scan+rvv10 | 600 | Ta4F20 | 13.170 | 6 | −342.61876 | 0.038 | 0.0052 |
| VASP | r2scan+rvv10 | 600 | Ta4F20 | 13.170 | 24 | −342.61933 | 0.047 | 0.0048 |
| VASP | r2scan+rvv10 (spin) | 500 | Zr6In2F30 | 12.438 | 6 | −420.26617 |  | 0.0765 |
| VASP | r2scan+rvv10 | 600 | Zr6In2F30 | 12.275 | 4 | −420.28936 | −0.034 | 0.0046 |
| VASP | r2scan+rvv10 | 600 | Zr6In2F30 | 12.275 | 12 | −420.28766 | −0.033 | 0.0045 |
| VASP | r2scan+rvv10 (spin) | 500 | In4F12 | 11.541 | 10 | −167.97081 |  | 0.0857 |
| VASP | r2scan+rvv10 | 600 | In4F12 | 11.228 | 10 | −167.97014 | −0.034 | 0.0046 |
| VASP | r2scan+rvv10 | 600 | In4F12 | 11.228 | 30 | −167.97254 | 0.016 | 0.0064 |
| VASP | r2scan+rvv10 | 600 | O1H2 | 650.000 | 1 | −15.06425 | −0.002 | 0.0013 |
| VASP | r2scan+rvv10 | 600 | O1H2 | 650.000 | 1 | −15.06426 | −0.002 | 0.0012 |
| VASP | r2scan+rvv10 (spin) | 500 | H24O12 | 7.553 | 6 | −189.25167 |  | 0.1471 |
| VASP | r2scan+rvv10 | 600 | H24O12 | 7.623 | 6 | −189.36414 | 0.038 | 0.0126 |
| VASP | r2scan+rvv10 | 600 | H24O12 | 7.623 | 16 | −189.36403 | −0.232 | 0.0126 |
| VASP | r2scan+rvv10 (spin) | 500 | H24O12 | 7.799 | 6 | −189.14530 |  | 0.1302 |
| VASP | r2scan+rvv10 | 600 | H24O12 | 7.701 | 6 | −189.29033 | 0.054 | 0.0072 |
| VASP | r2scan+rvv10 | 600 | H24O12 | 7.701 | 18 | −189.29000 | −0.189 | 0.0077 |
| VASP | r2scan+rvv10 (spin) | 500 | H8O4 | 6.227 | 12 | −63.04217 |  | 0.1829 |
| VASP | r2scan+rvv10 | 600 | H8O4 | 6.065 | 12 | −63.09342 | 0.128 | 0.0228 |
| VASP | r2scan+rvv10 | 600 | H8O4 | 6.065 | 40 | −63.09315 | −0.150 | 0.0230 |
| VASP | r2scan+rvv10 (spin) | 500 | F6O2Ta2 | 13.352 | 14 | −164.20638 |  | 0.0975 |
| VASP | r2scan+rvv10 | 600 | F6O2Ta2 | 12.807 | 8 | −164.21545 | 0.048 | 0.0068 |
| VASP | r2scan+rvv10 | 600 | F6O2Ta2 | 12.807 | 36 | −164.21922 | −0.046 | 0.0040 |
| VASP | r2scan+rvv10 (spin) | 500 | Ta4H12O4F24 | 11.779 | 4 | −447.00455 |  | 0.1384 |
| VASP | r2scan+rvv10 | 600 | Ta4H12O4F24 | 11.319 | 3 | −447.02126 | −0.036 | 0.0151 |
| VASP | r2scan+rvv10 | 600 | Ta4H12O4F24 | 11.319 | 8 | −447.02198 | −0.081 | 0.0150 |
